# Carrier masses: KY6AgAuBr21, polymorph F1

The nominal charges in KY6AgAuBr21 are K +1, Y +3, Ag +1, Au +1 and Br -1.

Band edges (VASP, r²SCAN without spin–orbit coupling; interpolated by BoltzTraP2)
| State | Share that it stands for at 300 K | k-points | Valence top (eV) | Conduction bottom (eV) | Gap (eV) | Fit's miss at held-out points (meV) |
| --- | --- | --- | --- | --- | --- | --- |
| F1-1 | 0.91 | 36 | −0.049 | 3.267 | 3.316 | 3.2 |

Effective masses at 300 K and a net doping of 10¹⁷ per cm³, in mₑ (BoltzTraP2; the conductivity mass is the harmonic mean of three perpendicular axes; k and [u v w], a lattice direction within 8°, refer to the cell that was run, which may be oblique and unlike the conventional one, and directions in round brackets are Cartesian in its frame; ± is the largest change with a tenth of the k-points left out)
| State | Carriers | Edge's character in the run that relaxed the cell | Edge at k | Valleys there, with spin | Band's width (eV) | Conductivity mass | Lightest | Heaviest | Density-of-states mass |
| --- | --- | --- | --- | --- | --- | --- | --- | --- | --- |
| F1-1 | holes | Br p 48%, Ag d 42% | (0, 0, 0) | 2 | 0.02 | over 30 | 22 along [0 −1 1] | over 30 along [−1 2 1] | flat |
| F1-1 | electrons | Y d 57%, Br p 16% | (0.5, 0.5, 0.5) | 2 | 0.16 | 3.40 ± 0.12 | 1.6 along (0.42, 0.91, −0.03) | 9.5 along [1 −1 2] | 3.0 |

The undoped crystal, with the gap for atoms at rest widened by 2.24 eV, as the dielectric-dependent hybrid of r²SCAN widens it
| State | T (K) | Gap (eV) | N_c (per cm³) | N_v (per cm³) | Carriers of each kind (per cm³) |
| --- | --- | --- | --- | --- | --- |
| F1-1 | 300 | 5.56 | 1.3×10²⁰ | 7.0×10²⁰ | 6.3×10⁻²⁷ |
| F1-1 | 600 | 5.56 | 4.1×10²⁰ | 1.0×10²¹ | 0.0029 |
| F1-1 | 900 | 5.56 | 8.0×10²⁰ | 1.2×10²¹ | 2.7×10⁵ |

No mobility from the Boltzmann equation
For holes: The holes' conductivity mass is over 3 electron masses, so they would go only about an atomic spacing between collisions, and band transport doesn't describe them.
For electrons: The electrons' conductivity mass is over 3 electron masses, so they would go only about an atomic spacing between collisions, and band transport doesn't describe them.

Wall time and hardware
VASP, r²SCAN, the density and the bands at 36 k-points, with their fit; 60 atoms; 8262 s on 60 CPUs (Intel Xeon)
BoltzTraP2, four fits of the bands with their transport sums; 60 atoms; 10 s on 4 CPUs (AMD EPYC)
BoltzTraP2, one fit with the sums for the Hall factor; 60 atoms; 11 s on 16 CPUs (Intel Xeon @ 2.80GHz)
